# Carrier masses: Lu3B8Sb5O24, polymorph S75

The nominal charges in Lu3B8Sb5O24 are Lu +3, B +3, Sb +3 and O -2.

Band edges (VASP, r²SCAN without spin–orbit coupling; interpolated by BoltzTraP2)
| State | Share that it stands for at 300 K | k-points | Valence top (eV) | Conduction bottom (eV) | Gap (eV) | Fit's miss at held-out points (meV) |
| --- | --- | --- | --- | --- | --- | --- |
| S75 | 1.00 | 112 | 3.251 | 7.331 | 4.079 | 0.5 |

Effective masses at 300 K and a net doping of 10¹⁷ per cm³, in mₑ (BoltzTraP2; the conductivity mass is the harmonic mean of three perpendicular axes; k and [u v w], a lattice direction within 8°, refer to the cell that was run, which may be oblique and unlike the conventional one, and directions in round brackets are Cartesian in its frame; ± is the largest change with a tenth of the k-points left out)
| State | Carriers | Edge's character in the run that relaxed the cell | Edge at k | Valleys there, with spin | Band's width (eV) | Conductivity mass | Lightest | Heaviest | Density-of-states mass |
| --- | --- | --- | --- | --- | --- | --- | --- | --- | --- |
| S75 | holes | O p 63%, Sb s 20%, Sb p 10% | (0.5, 0.5, 0) | 2 | 0.15 | 7.70 ± 0.02 | 4.3 along (0.25, 0.44, 0.86) | 29 along (0.64, 0.59, −0.49) | 9.7 |
| S75 | electrons | Sb p 50%, O p 23%, O s 10% | (0, 0.333, 0), in a valley that is flat to 13 meV as far as (0, 0.5, 0) | 2 | 0.28 | 3.02 ± 0.01 | 1.9 along [−1 0 2] | 15 along (−0.09, 0.96, −0.28) | 4.1 |

The undoped crystal, with the gap for atoms at rest widened by 1.77 eV, as the dielectric-dependent hybrid of r²SCAN widens it
| State | T (K) | Gap (eV) | N_c (per cm³) | N_v (per cm³) | Carriers of each kind (per cm³) |
| --- | --- | --- | --- | --- | --- |
| S75 | 300 | 5.85 | 2.1×10²⁰ | 7.6×10²⁰ | 3.0×10⁻²⁹ |
| S75 | 600 | 5.85 | 6.0×10²⁰ | 1.5×10²¹ | 2.6×10⁻⁴ |
| S75 | 900 | 5.85 | 1.1×10²¹ | 2.1×10²¹ | 64000 |

No mobility from the Boltzmann equation
For holes: The holes' conductivity mass is over 3 electron masses, so they would go only about an atomic spacing between collisions, and band transport doesn't describe them.
For electrons: The electrons' conductivity mass is over 3 electron masses, so they would go only about an atomic spacing between collisions, and band transport doesn't describe them.

Wall time and hardware
VASP, r²SCAN, the density and the bands at 112 k-points, with their fit; 40 atoms; 4685 s on 16 CPUs (AMD EPYC)
BoltzTraP2, four fits of the bands with their transport sums; 40 atoms; 13 s on 4 CPUs (AMD EPYC)
BoltzTraP2, one fit with the sums for the Hall factor; 40 atoms; 14 s on 16 CPUs (AMD EPYC)
